# Thermal conductivity of the lattice: BaEuZnBr6, polymorph S272

The nominal charges in BaEuZnBr6 are Ba +2, Eu +2, Zn +2 and Br -1.

Thermal conductivity of the lattice of polymorph S272, from three-phonon and isotope scattering in the learned potential (phono3py, relaxation times, with the terms between branches)
| T (K) | Mean over directions (W/(m K)) | Share from coherence between branches |
| --- | --- | --- |
| 100 | 0.905 | 18% |
| 200 | 0.569 | 36% |
| 300 | 0.461 | 48% |
| 600 | 0.345 | 65% |
| 900 | 0.301 | 73% |

At 300 K, in W/(m K)
| Mean | Error bar | Along a | Along b | Along c | Mean with 30 nm grains |
| --- | --- | --- | --- | --- | --- |
| 0.46 | ±0.11 | 0.519 | 0.490 | 0.387 | 0.401 |

Sources of the error bar of S272, added in quadrature
| Source | Arithmetic | Change (W/(m K)) |
| --- | --- | --- |
| Mesh, carried on to an endless one | (0.461 − 0.414)/(∛(147/50) − 1) | 0.109 |
| Range of the constants | 0.413 − 0.414 | −0.001 |

Diffusivity κ/C and effusivity √(κC) of S272, from the mean conductivity and the harmonic heat capacity
| T (K) | κ (W/(m K)) | C (MJ/(m³ K)) | Diffusivity (mm²/s) | Effusivity (W √s/(m² K)) |
| --- | --- | --- | --- | --- |
| 100 | 0.905 | 1.05 | 0.859 | 980 |
| 300 | 0.461 | 1.25 | 0.369 | 760 |
| 600 | 0.345 | 1.27 | 0.272 | 660 |

The modes of S272 at 300 K, with medians weighted by the heat carried as particles
| Median frequency (THz) | Speed (km/s) | Lifetime (ps) | Mean free path (nm) |
| --- | --- | --- | --- |
| 0.7 | 1.26 | 6.3 | 8.7 |

Anharmonicity of S272
| T (K) | Width ÷ frequency, capped at 100%, mean by heat capacity | Heat capacity in overdamped modes | Anharmonic share of the rms force |
| --- | --- | --- | --- |
| 100 | 1.4% | 0.0% | 20% |
| 300 | 4.1% | 0.0% | 34% |
| 600 | 8.2% | 0.0% | 45% |

Limits and warnings
The bar is the mean's alone, and covers the mesh and the range of the third-order constants, but those constants weren't tested against DFT for S272. It doesn't cover the harmonic supercell's size, four-phonon scattering, the shift of frequencies with temperature or defects, which may matter more.
In S272 a coarser mesh changes the value at 300 K by −10%, so it isn't converged to better than that.
The potential has no spins, so magnetic order, its heat capacity and its coupling to the lattice are left out.
In S272 45% of the rms force at 600 K isn't harmonic, so its values at that temperature and above are rough.
For Eu in S272 47% of the rms force isn't harmonic at 300 K, so that element's motion is rough from there.
No separate long-range electric term is added to the phonons, so the splitting of longitudinal from transverse optical modes is missing at Γ and rough near it.
The values are for a perfect crystal, and assume that the phase survives at each temperature.

Wall time and hardware
The test of anharmonicity, the third-order constants and phono3py's three runs, in the learned potential, for S272 (36 atoms in the cell): 831 s on one H100 and 20 CPU cores, both shared with up to five other calculations.


The mesh misses the longest sound waves, which its part of the bar doesn't cover. In other structures that left the conductivity
  too low as a rule, most of all when cold.